# Phonons of Ga in DFT: MgGa2Ge20

Calculated with VASP (r²SCAN+rVV10) and phonopy.

## The displacements

| Run | Atom | Displacement (Å) | Energy above the undisplaced cell (meV) | Restoring force over displacement (eV/Å²) | Electronic steps |
| --- | --- | --- | --- | --- | --- |
| 1 | Ga 1 | −0.0152 0.0130 0.0000 | 0.83 | 5.682 | 30 |
| 2 | Ga 1 | 0.0000 0.0128 −0.0153 | 1.44 | 5.095 | 5 |
| 3 | Ga 1 | 0.0152 −0.0130 0.0000 | 0.52 | 5.887 | 28 |
| 4 | Ga 1 | −0.0000 −0.0128 0.0153 | 0.63 | 4.727 | 28 |

## The run that the report quotes

```
DAV:  22    -0.702631932954E+03   -0.19969E-04   -0.10375E-04 20312   0.680E-02    0.196E-02
DAV:  23    -0.702631925534E+03    0.74196E-05   -0.99300E-06 12232   0.544E-02    0.282E-02
DAV:  24    -0.702631912610E+03    0.12924E-04   -0.67016E-06  9488   0.115E-02    0.284E-02
DAV:  25    -0.702631931162E+03   -0.18552E-04   -0.81868E-06 11416   0.222E-02    0.169E-02
DAV:  26    -0.702631945986E+03   -0.14825E-04   -0.25017E-06  7024   0.109E-02    0.131E-02
DAV:  27    -0.702631948492E+03   -0.25059E-05   -0.30940E-07  6968   0.542E-03    0.122E-02
DAV:  28    -0.702631946861E+03    0.16309E-05   -0.28304E-07  6952   0.317E-03
   1 F= -.70263195E+03 E0= -.70261510E+03  d E =-.336987E-01
```

```
  FREE ENERGIE OF THE ION-ELECTRON SYSTEM (eV)
  ---------------------------------------------------
  free  energy   TOTEN  =      -702.63194686 eV

  energy  without entropy=     -702.59824816  energy(sigma->0) =     -702.61509751
 POSITION                                       TOTAL-FORCE (eV/Angst)
 -----------------------------------------------------------------------------------
      2.23379     10.14343     -7.16718        -0.072683      0.079586      0.031298
     -4.43712     13.93350     -7.16718         0.001275     -0.016882      0.011701
     -2.21856     10.15639     -7.16718         0.003013     -0.017243      0.011251
      0.00000      6.37928     -7.16718        -0.000483     -0.017411      0.010927
      2.21856     17.71061     -7.16718         0.000696     -0.016984      0.010855
      4.43712     13.93350     -7.16718         0.000575     -0.016097      0.011674
     -2.21856     17.71061     -7.16718         0.003634     -0.016573      0.010184
     -0.00000     13.93350     -7.16718         0.000132     -0.018112      0.010476
      2.21856     10.15639     -2.65019         0.000902     -0.016464      0.010701
      4.43712      6.37928     -2.65019        -0.000060     -0.016656      0.010558
     -2.21856     10.15639     -2.65019         0.000538     -0.017196      0.010382
     -0.00000      6.37928     -2.65019         0.000037     -0.016506      0.011543
     -6.65568     10.15639     -2.65019         0.000914     -0.016472      0.011304
     -4.43712      6.37928     -2.65019         0.000551     -0.016365      0.011213
      6.65568     10.15639     -2.65019         0.000561     -0.017239      0.011009
     -0.00000     13.93350     -2.65019         0.000319     -0.016572      0.010865
      2.21856      8.72916     -4.90869        -0.006231      0.008345      0.023556
     -4.43712     12.50627     -4.90869        -0.000171      0.016206      0.010251
     -2.21856      8.72916     -4.90869        -0.001898      0.016734      0.010493
      0.00000      4.95205     -4.90869         0.000043      0.016256      0.010035
      2.21856     16.28338     -4.90869        -0.000817      0.016416      0.010364
      4.43712     12.50627     -4.90869        -0.001010      0.017351      0.009171
     -2.21856     16.28338     -4.90869        -0.001650      0.015933      0.009924
      0.00000     12.50627     -4.90869         0.001673      0.015294      0.009267
      2.21856      8.72916     -0.39170        -0.000991      0.016436      0.010272
      4.43712      4.95205     -0.39170        -0.000520      0.017880      0.010750
     -2.21856      8.72916     -0.39170        -0.001275      0.016202      0.010538
     -0.00000      4.95205     -0.39170         0.001220      0.014853      0.011353
     -6.65568      8.72916     -0.39170        -0.006385      0.008359     -0.002950
     -4.43712      4.95205     -0.39170        -0.000021      0.016357      0.010284
      6.65568      8.72916     -0.39170        -0.001894      0.016519      0.009801
     -0.00000     12.50627     -0.39170        -0.000121      0.016110      0.010202
     -6.65568     12.50627     -6.38379        -0.000170      0.017137     -0.010849
      4.43712     16.28338     -6.38379         0.000159      0.016680     -0.011461
      6.65568     12.50627     -6.38379        -0.000246      0.016762     -0.010999
      0.00000     16.28338     -6.38379         0.000005      0.016786     -0.011014
      2.21856     12.50627     -6.38379        -0.000830     -0.045030     -0.031665
     -4.43712     16.28338     -6.38379         0.025682     -0.002591     -0.000803
     -2.21856     12.50627     -6.38379        -0.000212      0.016757     -0.011242
      0.00000      8.72916     -6.38379         0.004057      0.022248     -0.015893
      2.21856      4.95205     -1.86680        -0.000632      0.016643     -0.010935
     -4.43712      8.72916     -1.86680        -0.000656      0.015633     -0.011316
     -2.21856      4.95205     -1.86680        -0.000210      0.017125     -0.010740
     -0.00000     16.28338     -1.86680        -0.000584      0.015609     -0.011314
      2.21856     12.50627     -1.86680         0.000054      0.017095     -0.011550
      4.43712      8.72916     -1.86680         0.001371      0.016393     -0.010119
     -2.21856     12.50627     -1.86680         0.000028      0.016852     -0.011048
      0.00000      8.72916     -1.86680         0.001017      0.016863     -0.011677
     -6.65568     13.93350     -8.64229         0.000175     -0.017731     -0.011142
      4.43712     17.71061     -8.64229         0.000106     -0.016703     -0.010440
      6.65568     13.93350     -8.64229         0.000205     -0.016313     -0.009864
      0.00000     17.71061     -8.64229         0.000417     -0.016388     -0.010499
      2.21856     13.93350     -8.64229         0.000173     -0.017717     -0.010060
     -4.43712     17.71061     -8.64229         0.023829     -0.012300     -0.028186
     -2.21856     13.93350     -8.64229         0.000749     -0.016962     -0.010272
      0.00000     10.15639     -8.64229         0.019575     -0.016556      0.005103
      2.21856      6.37928     -4.12530         0.001258     -0.016568     -0.010845
     -4.43712     10.15639     -4.12530         0.000182     -0.016753     -0.010468
     -2.21856      6.37928     -4.12530        -0.000022     -0.016593     -0.010170
     -0.00000     17.71061     -4.12530         0.000846     -0.015920     -0.009537
      2.21856     13.93350     -4.12530         0.001221     -0.016534     -0.009352
      4.43712     10.15639     -4.12530         0.001490     -0.016008     -0.007794
     -2.21856     13.93350     -4.12530         0.000410     -0.017050     -0.010620
      0.00000     10.15639     -4.12530         0.000681     -0.016929     -0.012482
 -----------------------------------------------------------------------------------
    total drift:                               -0.001582      0.000983      0.005011
```

## Frequencies at the wave vectors that the supercell holds, in THz

(0.500, 0.500, 0.000): 1.38 1.47 2.51 2.61 3.19 3.40 4.53 4.86 5.28 6.06 6.57 7.04

(−0.375, 0.125, −0.250): 1.70 1.71 2.37 2.54 3.43 3.61 3.86 5.23 5.39 5.59 6.94 7.11

(0.000, 0.000, 0.500): 1.82 1.82 2.00 2.00 3.97 3.97 4.40 4.40 5.08 5.08 7.07 7.07

(0.500, 0.500, 0.500): 1.85 1.85 2.07 2.07 3.86 3.86 4.82 4.82 5.19 5.19 6.92 6.92

(−0.250, −0.250, 0.000): 1.92 2.14 2.52 2.78 3.06 3.27 4.23 4.93 5.77 5.82 6.82 7.17

(0.250, 0.250, 0.500): 2.21 2.21 2.77 2.77 2.85 2.85 4.74 4.74 5.35 5.35 7.07 7.07

Further known sources of error: the form of the fit or interpolation.
